# A set of vacancies for GeRh7: GeRh8Au3

Its self-consistent runs, the preliminary ones and those for corrections included. Energies and band edges depend on the program, functional, cutoff and k-points
| Program | Functional | Cutoff (eV) | Cell | Å³/atom | k-points | Energy (eV) | Pressure (GPa) | Largest force (eV/Å) |
| --- | --- | --- | --- | --- | --- | --- | --- | --- |
| Our DFT code | r2scan+rvv10 | 500 | Rh7Ge1 | 13.605 | 10 | −49198.90248 | −0.248 | 0.0000 |
| Our DFT code | r2scan+rvv10 | 500 | Rh7Ge1 | 13.628 | 20 | −49198.68050 | −0.004 | 0.0000 |
| Our DFT code | r2scan+rvv10 | 500 | Rh7Ge1 | 13.628 | 35 | −49198.76856 | −0.354 | 0.0000 |
| Our DFT code | r2scan+rvv10 | 500 | Rh7Ge1 | 13.628 | 722 | −49198.75705 | −0.245 | 0.0000 |
| Our DFT code | r2scan+rvv10 | 500 | Rh7Ge1 | 13.628 | 22 | −49198.76984 |  |  |
| Our DFT code | r2scan+rvv10 | 500 | Rh7Ge1 | 13.628 | 50 | −49198.75404 | −0.290 | 0.0000 |
| Our DFT code | r2scan+rvv10 | 500 | Rh42Ge6 | 13.628 | 10 | −295192.52422 | −0.289 | 0.0053 |
| Our DFT code | r2scan+rvv10 | 500 | Rh42Ge5 | 13.917 | 10 | −290887.43176 | −2.396 | 0.0191 |
| Our DFT code | r2scan+rvv10 (spin) | 500 | Rh42Ge5 | 13.917 | 10 | −290887.43176 | −2.396 | 0.0190 |
| Our DFT code | r2scan+rvv10 | 500 | Rh42Ge5 | 13.917 | 77 | −290887.56881 | −2.425 | 0.0506 |
| Our DFT code | r2scan+rvv10 | 500 | Rh42Ge6 | 13.628 | 10 | −295192.52423 | −0.289 | 0.0050 |
